# Inelastic neutron scattering: NaB4SbF16, polymorph F1

The nominal charges in NaB4SbF16 are Na +1, B +3, Sb +3 and F -1.

Inelastic neutron scattering of polymorph F1: peaks of a powder's coherent one-phonon spectrum at 20 K, from the learned potential's phonons, averaged over Q from 2 to 10 1/Å
Polymorph F1's values are those of ordering F1-1 (P1, 44 atoms) alone. It stands for 100% of the weight at 300 K, which is its own and that of any other orderings that weren't calculated and are assigned to it. It is periodic, so disorder among the sites isn't included.
A peak is a bin, 1.29 meV wide, that stands over three combined standard errors above the dip between it and any higher one. The search starts after the first bin that lies wholly above 0.1 THz, and at most the ten highest are listed.
| Energy (meV) | THz | S (fm² per meV and atom) | Standard error of S over ten batches of directions |
| --- | --- | --- | --- |
| 3.2 | 0.78 | 0.3457 | ±0.0071 |
| 8.4 | 2.03 | 0.2746 | ±0.0035 |
| 34.2 | 8.27 | 0.0461 | ±0.0007 |
| 38.1 | 9.20 | 0.0245 | ±0.0004 |
| 41.9 | 10.14 | 0.0277 | ±0.0003 |
| 45.8 | 11.08 | 0.0425 | ±0.0005 |
| 52.3 | 12.64 | 0.0211 | ±0.0005 |
| 58.7 | 14.20 | 0.0208 | ±0.0004 |
| 63.9 | 15.44 | 0.0462 | ±0.0005 |
| 70.3 | 17.00 | 0.0199 | ±0.0001 |

Limits and warnings
The bars cover the sampling alone. Incoherent scattering, absorption, scattering by several phonons and the modes' widths are left out, as is which Q and E an instrument can reach.
With the force constants interpolated between the supercell's own wave vectors, F1 has imaginary modes down to 0.39i THz, which are left out of any sum that meets them. At q = (−1/17, −1/17, −1/17) in the conventional cell's reciprocal axes, interpolation gives 0.39i THz, and a supercell that holds that wave vector gives 0.23 THz. So that mode is an artefact of the interpolation. False softness tends to overstate the atoms' thermal motion, and makes other values that hang on the lowest modes less sure.
In F1 51% of the rms force at 300 K isn't harmonic, so its values at that temperature and above are rough.
For Na in F1 42% of the rms force isn't harmonic at 100 K, so that element's motion is rough from there.
No separate long-range electric term is added to the phonons, so the splitting of longitudinal from transverse optical modes is missing at Γ and rough near it.
Neutrons are strongly absorbed by natural B, and that absorption is left out.

Wall time and hardware
The phonons, the pair distributions and the neutron spectra together, in the learned potential, for F1 (44 atoms in the cell): 71 s on one H100 and 20 CPU cores, both shared with up to five other calculations.
